# A search for the first reaction for S1: MnAsTe4F

Its self-consistent runs, the preliminary ones and those for corrections included. Energies and band edges depend on the cutoff and k-points, and different programs and functionals share no zero
| Program | Functional | Cutoff (eV) | Cell | Å³/atom | k-points | Energy (eV) | Pressure (GPa) | Largest force (eV/Å) |
| --- | --- | --- | --- | --- | --- | --- | --- | --- |
| VASP | r2scan+rvv10 (spin) | 500 | Te6As4 | 30.894 | 9 | −208.63854 |  | 0.1947 |
| VASP | r2scan+rvv10 | 600 | Te6As4 | 29.605 | 9 | −208.73645 | −0.020 | 0.0151 |
| VASP | r2scan+rvv10 | 600 | Te6As4 | 29.605 | 29 | −208.77343 | −0.001 | 0.0974 |
| VASP | r2scan+rvv10 (spin) | 500 | Mn1Te2 | 28.590 | 12 | −67.66886 |  | 0.1102 |
| VASP | r2scan+rvv10 (spin) | 600 | Mn1Te2 | 26.371 | 24 | −67.75947 | −0.021 | 0.0014 |
| VASP | r2scan+rvv10 (spin) | 600 | Mn1Te2 | 26.341 | 24 | −67.75934 | −0.006 | 0.0045 |
| VASP | r2scan+rvv10 (spin) | 500 | Mn2Te4 | 26.341 | 78 | −135.31860 |  | 0.0930 |
| VASP | r2scan+rvv10 (spin) | 500 | Mn1Te2 | 26.341 | 65 | −67.76427 |  | 0.0198 |
| VASP | r2scan+rvv10 (spin) | 500 | Mn1Te2 | 26.341 | 50 | −67.76738 |  | 0.0297 |
| VASP | r2scan+rvv10 (spin) | 500 | Mn2Te4 | 26.341 | 25 | −135.35837 |  | 0.1748 |
| VASP | r2scan+rvv10 (spin) | 500 | Mn2Te4 | 26.341 | 66 | −135.28787 |  | 0.0666 |
| VASP | r2scan+rvv10 (spin) | 600 | Mn1Te2 | 26.341 | 173 | −67.77096 | 0.084 | 0.0044 |
| VASP | r2scan+rvv10 (spin) | 500 | Mn1Te2 | 28.590 | 40 | −67.71774 |  | 0.1965 |
| VASP | r2scan+rvv10 (spin) | 500 | Mn2Te4 | 28.590 | 78 | −135.26511 |  | 0.1144 |
| VASP | r2scan+rvv10 (spin) | 500 | Mn1Te2 | 28.590 | 65 | −67.71572 |  | 0.1742 |
| VASP | r2scan+rvv10 (spin) | 500 | Te1Mn1F2 | 21.337 | 10 | −54.59274 |  | 0.1096 |
| VASP | r2scan+rvv10 (spin) | 600 | Te1Mn1F2 | 20.417 | 14 | −54.68551 | 0.010 | 0.0028 |
| VASP | r2scan+rvv10 (spin) | 500 | Te2Mn2F4 | 20.417 | 31 | −109.35763 |  | 0.0177 |
| VASP | r2scan+rvv10 (spin) | 500 | Te1Mn1F2 | 20.417 | 28 | −54.68816 |  | 0.0008 |
| VASP | r2scan+rvv10 (spin) | 500 | Te1Mn1F2 | 20.417 | 21 | −54.67830 |  | 0.0007 |
| VASP | r2scan+rvv10 (spin) | 500 | Te2Mn2F4 | 20.417 | 14 | −109.37866 |  | 0.0117 |
| VASP | r2scan+rvv10 (spin) | 600 | Te1Mn1F2 | 20.417 | 160 | −54.66231 | 0.278 | 0.0032 |
| VASP | r2scan+rvv10 (spin) | 500 | Te1Mn1F1 | 21.511 | 13 | −48.25996 |  | 0.0753 |
| VASP | r2scan+rvv10 (spin) | 600 | Te1Mn1F1 | 20.163 | 28 | −48.33670 | −0.048 | 0.0054 |
| VASP | r2scan+rvv10 (spin) | 600 | Te1Mn1F1 | 20.076 | 24 | −48.37193 | 0.004 | 0.0092 |
| VASP | r2scan+rvv10 (spin) | 500 | Te2Mn2F2 | 20.076 | 86 | −96.71466 |  | 0.0775 |
| VASP | r2scan+rvv10 (spin) | 500 | Te1Mn1F1 | 20.076 | 69 | −48.35582 |  | 0.0443 |
| VASP | r2scan+rvv10 (spin) | 500 | Te1Mn1F1 | 20.076 | 54 | −48.34782 |  | 0.0445 |
| VASP | r2scan+rvv10 (spin) | 500 | Te2Mn2F2 | 20.076 | 27 | −96.70219 |  | 0.0545 |
| VASP | r2scan+rvv10 (spin) | 500 | Te2Mn2F2 | 20.076 | 92 | −96.71463 |  | 0.0662 |
| VASP | r2scan+rvv10 (spin) | 500 | Te4Mn4F4 | 20.076 | 49 | −193.27560 |  | 0.1136 |
| VASP | r2scan+rvv10 (spin) | 600 | Te2Mn2F2 | 19.985 | 22 | −96.79231 | 0.032 | 0.0029 |
| VASP | r2scan+rvv10 (spin) | 600 | Te2Mn2F2 | 19.985 | 112 | −96.79501 | 0.062 | 0.0182 |
| VASP | r2scan+rvv10 (spin) | 500 | Te1Mn1F1 | 21.511 | 50 | −48.29878 |  | 0.1389 |
| VASP | r2scan+rvv10 (spin) | 500 | Te2Mn2F2 | 21.511 | 78 | −96.65507 |  | 0.0660 |
| VASP | r2scan+rvv10 (spin) | 500 | Te1Mn1F1 | 21.511 | 58 | −48.31128 |  | 0.0370 |
| VASP | r2scan+rvv10 (spin) | 600 | Te2Mn2F2 | 19.527 | 21 | −96.81198 | −0.013 | 0.0303 |
| VASP | r2scan+rvv10 (spin) | 600 | Te2Mn2F2 | 19.453 | 26 | −96.83683 | 0.029 | 0.0064 |
| VASP | r2scan+rvv10 (spin) | 500 | Mn2F4 | 13.054 | 12 | −60.77166 |  | 0.0052 |
| VASP | r2scan+rvv10 (spin) | 600 | Mn2F4 | 12.962 | 12 | −60.76404 | −0.040 | 0.0031 |
| VASP | r2scan+rvv10 (spin) | 500 | Mn2F4 | 12.962 | 12 | −60.83609 |  | 0.0489 |
| VASP | r2scan+rvv10 (spin) | 500 | Mn2F4 | 12.962 | 12 | −60.77121 |  | 0.0065 |
| VASP | r2scan+rvv10 (spin) | 500 | Mn4F8 | 12.962 | 6 | −121.60784 |  | 0.0743 |
| VASP | r2scan+rvv10 (spin) | 500 | Mn4F8 | 12.962 | 14 | −121.60605 |  | 0.0508 |
| VASP | r2scan+rvv10 (spin) | 500 | Mn2F4 | 12.962 | 16 | −60.77453 |  | 0.0072 |
| VASP | r2scan+rvv10 (spin) | 500 | Mn4F8 | 12.962 | 9 | −121.54481 |  | 0.0379 |
| VASP | r2scan+rvv10 (spin) | 500 | Mn2F4 | 12.962 | 15 | −60.77092 |  | 0.0069 |
| VASP | r2scan+rvv10 (spin) | 600 | Mn2F4 | 12.962 | 36 | −60.82879 | −0.723 | 0.0454 |
| VASP | r2scan+rvv10 | 600 | O1H2 | 650.000 | 1 | −15.06425 | −0.002 | 0.0013 |
| VASP | r2scan+rvv10 | 600 | O1H2 | 650.000 | 1 | −15.06427 | −0.002 | 0.0012 |
| VASP | r2scan+rvv10 (spin) | 500 | H24O12 | 7.553 | 6 | −189.25167 |  | 0.1471 |
| VASP | r2scan+rvv10 | 600 | H24O12 | 7.623 | 6 | −189.36414 | 0.038 | 0.0126 |
| VASP | r2scan+rvv10 | 600 | H24O12 | 7.623 | 16 | −189.36403 | −0.232 | 0.0126 |
| VASP | r2scan+rvv10 (spin) | 500 | H24O12 | 7.799 | 6 | −189.14530 |  | 0.1302 |
| VASP | r2scan+rvv10 | 600 | H24O12 | 7.701 | 6 | −189.29033 | 0.054 | 0.0072 |
| VASP | r2scan+rvv10 | 600 | H24O12 | 7.701 | 18 | −189.29000 | −0.189 | 0.0077 |
| VASP | r2scan+rvv10 (spin) | 500 | H8O4 | 6.227 | 12 | −63.04217 |  | 0.1829 |
| VASP | r2scan+rvv10 | 600 | H8O4 | 6.065 | 12 | −63.09342 | 0.128 | 0.0228 |
| VASP | r2scan+rvv10 | 600 | H8O4 | 6.065 | 40 | −63.09322 | −0.156 | 0.0229 |
| VASP | r2scan+rvv10 (spin) | 500 | Mn4H32O16F8 | 8.897 | 6 | −374.18476 |  | 0.1936 |
| VASP | r2scan+rvv10 (spin) | 600 | Mn4H32O16F8 | 8.513 | 5 | −374.42273 | 0.090 | 0.0272 |
| VASP | r2scan+rvv10 (spin) | 500 | Mn4H32O16F8 | 8.513 | 6 | −374.30868 |  | 0.0930 |
| VASP | r2scan+rvv10 (spin) | 500 | Mn4H32O16F8 | 8.513 | 6 | −374.30631 |  | 0.0866 |
| VASP | r2scan+rvv10 (spin) | 500 | Mn4H32O16F8 | 8.513 | 6 | −374.30694 |  | 0.0850 |
| VASP | r2scan+rvv10 (spin) | 600 | Mn4H32O16F8 | 8.513 | 15 | −374.42554 | −0.018 | 0.0276 |
| VASP | r2scan+rvv10 (spin) | 500 | Mn1H2O2 | 8.828 | 24 | −41.48008 |  | 0.0218 |
| VASP | r2scan+rvv10 (spin) | 600 | Mn1H2O2 | 8.667 | 17 | −41.49564 | 0.060 | 0.0021 |
| VASP | r2scan+rvv10 (spin) | 500 | Mn2H4O4 | 8.667 | 25 | −82.97698 |  | 0.0675 |
| VASP | r2scan+rvv10 (spin) | 500 | Mn1H2O2 | 8.667 | 24 | −41.48346 |  | 0.0635 |
| VASP | r2scan+rvv10 (spin) | 500 | Mn1H2O2 | 8.667 | 19 | −41.48296 |  | 0.0632 |
| VASP | r2scan+rvv10 (spin) | 500 | Mn2H4O4 | 8.667 | 12 | −82.97394 |  | 0.0547 |
| VASP | r2scan+rvv10 (spin) | 600 | Mn2H4O4 | 8.667 | 72 | −83.01029 | −0.256 | 0.0094 |
| VASP | r2scan+rvv10 (spin) | 500 | F2H4Mn1O2 | 8.747 | 24 | −61.93725 |  | 0.0867 |
| VASP | r2scan+rvv10 (spin) | 600 | F2H4Mn1O2 | 8.738 | 16 | −61.95442 | −0.039 | 0.0111 |
| VASP | r2scan+rvv10 (spin) | 500 | F4H8Mn2O4 | 8.738 | 14 | −123.87681 |  | 0.0765 |
| VASP | r2scan+rvv10 (spin) | 500 | F2H4Mn1O2 | 8.738 | 26 | −61.93840 |  | 0.0694 |
| VASP | r2scan+rvv10 (spin) | 500 | F2H4Mn1O2 | 8.738 | 24 | −61.93803 |  | 0.0731 |
| VASP | r2scan+rvv10 (spin) | 600 | F2H4Mn1O2 | 8.738 | 84 | −61.95494 | −0.121 | 0.0110 |
